# A comparison of methods: Rb3Li2Tl2Ag2Sb9O27 (part 1 of 2)

The nominal charges in Rb3Li2Tl2Ag2Sb9O27 are Rb +1, Li +1, Tl +1, Ag +1, Sb +5 and O -2.

VASP's OUTCAR for polymorph F1, relaxed in r2SCAN+D3(BJ)
  FREE ENERGIE OF THE ION-ELECTRON SYSTEM (eV)
  ---------------------------------------------------
  free  energy   TOTEN  =      -666.27698207 eV
  energy  without entropy=     -666.27698207  energy(sigma->0) =     -666.27698207
 Edisp (eV)   -4.79254
  in kB      -2.67522    -2.69729    -2.59416    -0.04019     0.03332     0.05891
  external pressure =       -2.66 kB  Pullay stress =        0.00 kB
 VOLUME and BASIS-vectors are now :
 -----------------------------------------------------------------------------
  energy-cutoff  :      600.00
  volume of cell :      641.44
      direct lattice vectors                 reciprocal lattice vectors
     8.041545820  0.002543777  0.004226852     0.124365814 -0.036549121 -0.000099447
     2.320358277  7.895488188  0.000921929    -0.000020388  0.126664976 -0.037440340
     0.885833625  2.986736827 10.103991733    -0.000052025  0.000003732  0.098974243
  length of vectors
     8.041547333  8.229386193 10.573360252     0.129625244  0.132082534  0.098974257

VASP's OUTCAR for polymorph F1, relaxed in r2SCAN+D4
  FREE ENERGIE OF THE ION-ELECTRON SYSTEM (eV)
  ---------------------------------------------------
  free  energy   TOTEN  =      -665.37394273 eV
  energy  without entropy=     -665.37394273  energy(sigma->0) =     -665.37394273
  Edisp (eV):   -3.87338
  in kB      -2.48156    -2.63387    -2.41726    -0.05010    -0.03086     0.20161
  external pressure =       -2.51 kB  Pullay stress =        0.00 kB
 VOLUME and BASIS-vectors are now :
 -----------------------------------------------------------------------------
  energy-cutoff  :      600.00
  volume of cell :      643.90
      direct lattice vectors                 reciprocal lattice vectors
     8.053280250  0.000382355  0.012178081     0.124175080 -0.036493495 -0.000226927
     2.321618921  7.899674793  0.002064347     0.000050479  0.126582416 -0.037355976
     0.896295911  2.986850086 10.122288003    -0.000149405  0.000018090  0.098799785
  length of vectors
     8.053289467  8.233758589 10.591757843     0.129426725  0.131979466  0.098799900

VASP's OUTCAR for polymorph F1, relaxed in r2SCAN+rVV10
  FREE ENERGIE OF THE ION-ELECTRON SYSTEM (eV)
  ---------------------------------------------------
  free  energy   TOTEN  =      -650.15505682 eV
  energy  without entropy=     -650.15505682  energy(sigma->0) =     -650.15505682
  in kB      -2.37411    -2.32465    -2.26378    -0.05065     0.07598    -0.07748
  external pressure =       -2.32 kB  Pullay stress =        0.00 kB
 VOLUME and BASIS-vectors are now :
 -----------------------------------------------------------------------------
  energy-cutoff  :      600.00
  volume of cell :      641.06
      direct lattice vectors                 reciprocal lattice vectors
     8.042691016 -0.000321642 -0.004532341     0.124334973 -0.036515205 -0.000107149
     2.318507869  7.894564873 -0.000376606    -0.000016043  0.126672350 -0.037457494
     0.885517018  2.985576642 10.096131902     0.000055816 -0.000011667  0.099046389
  length of vectors
     8.042692300  8.227978695 10.565495145     0.129586099  0.132094468  0.099046405

VASP's OUTCAR for polymorph S23, relaxed in r2SCAN+D3(BJ)
  FREE ENERGIE OF THE ION-ELECTRON SYSTEM (eV)
  ---------------------------------------------------
  free  energy   TOTEN  =      -666.15687010 eV
  energy  without entropy=     -666.15687010  energy(sigma->0) =     -666.15687010
 Edisp (eV)   -4.93264
  in kB      -2.83199    -2.53377    -2.87293     0.14504     0.07287    -0.11749
  external pressure =       -2.75 kB  Pullay stress =        0.00 kB
 VOLUME and BASIS-vectors are now :
 -----------------------------------------------------------------------------
  energy-cutoff  :      600.00
  volume of cell :      626.04
      direct lattice vectors                 reciprocal lattice vectors
     8.149759039 -0.014096735 -0.007671949     0.122629869 -0.049728087  0.013671004
     3.419610102  8.433012282  0.000821305     0.000166305  0.118518156 -0.041107146
     0.265388200  3.157254698  9.103919392     0.000103326 -0.000052598  0.109858029
  length of vectors
     8.149774841  9.099968685  9.639503951     0.133033318  0.125444722  0.109858091

VASP's OUTCAR for polymorph S23, relaxed in r2SCAN+D4
  FREE ENERGIE OF THE ION-ELECTRON SYSTEM (eV)
  ---------------------------------------------------
  free  energy   TOTEN  =      -665.21453125 eV
  energy  without entropy=     -665.21453125  energy(sigma->0) =     -665.21453125
  Edisp (eV):   -3.97475
  in kB      -2.68733    -2.91419    -2.87618    -0.17939     0.04801    -0.03004
  external pressure =       -2.83 kB  Pullay stress =        0.00 kB
 VOLUME and BASIS-vectors are now :
 -----------------------------------------------------------------------------
  energy-cutoff  :      600.00
  volume of cell :      628.36
      direct lattice vectors                 reciprocal lattice vectors
     8.167111193 -0.016184661 -0.012045300     0.122364163 -0.049656050  0.013731068
     3.424753568  8.439326597 -0.000253380     0.000174075  0.118420992 -0.041087644
     0.260270570  3.160700413  9.110733681     0.000161782 -0.000062357  0.109777656
  length of vectors
     8.167136112  9.107753316  9.646928841     0.132767669  0.125346544  0.109777792

VASP's OUTCAR for polymorph S23, relaxed in r2SCAN+rVV10
  FREE ENERGIE OF THE ION-ELECTRON SYSTEM (eV)
  ---------------------------------------------------
  free  energy   TOTEN  =      -650.05058127 eV
  energy  without entropy=     -650.05058127  energy(sigma->0) =     -650.05058127
  in kB      -1.87487    -1.86538    -1.72482    -0.01760     0.00161     0.03317
  external pressure =       -1.82 kB  Pullay stress =        0.00 kB
 VOLUME and BASIS-vectors are now :
 -----------------------------------------------------------------------------
  energy-cutoff  :      600.00
  volume of cell :      623.46
      direct lattice vectors                 reciprocal lattice vectors
     8.120563577  0.000000000 -0.000000000     0.123144162 -0.049961397  0.013531144
     3.421948687  8.434371994 -0.000000000    -0.000000000  0.118562473 -0.041050014
     0.278457549  3.151651110  9.102738560     0.000000000  0.000000000  0.109857049
  length of vectors
     8.120563577  9.102107654  9.636923400     0.133580379  0.125467779  0.109857049

VASP's OUTCAR for polymorph S3, relaxed in r2SCAN+D3(BJ)
  FREE ENERGIE OF THE ION-ELECTRON SYSTEM (eV)
  ---------------------------------------------------
  free  energy   TOTEN  =      -666.17731569 eV
  energy  without entropy=     -666.17731569  energy(sigma->0) =     -666.17731569
 Edisp (eV)   -4.75320
  in kB      -3.08253    -3.15228    -3.12567     0.03764    -0.06432     0.01896
  external pressure =       -3.12 kB  Pullay stress =        0.00 kB
 VOLUME and BASIS-vectors are now :
 -----------------------------------------------------------------------------
  energy-cutoff  :      600.00
  volume of cell :      647.64
      direct lattice vectors                 reciprocal lattice vectors
     8.104741949 -0.001887233 -0.001611169     0.123401627  0.055848926  0.020444774
    -3.738145261  8.258144640  0.004142861     0.000035888  0.121089411  0.038689830
    -0.203914928 -3.091592901  9.676095203     0.000020532 -0.000042546  0.103334313
  length of vectors
     8.104742329  9.064805571 10.160036730     0.136985593  0.127120217  0.103334324

VASP's OUTCAR for polymorph S3, relaxed in r2SCAN+D4
  FREE ENERGIE OF THE ION-ELECTRON SYSTEM (eV)
  ---------------------------------------------------
  free  energy   TOTEN  =      -665.29128876 eV
  energy  without entropy=     -665.29128876  energy(sigma->0) =     -665.29128876
  Edisp (eV):   -3.85148
  in kB      -2.34391    -2.31255    -2.26296    -0.00415     0.02293    -0.02246
  external pressure =       -2.31 kB  Pullay stress =        0.00 kB
 VOLUME and BASIS-vectors are now :
 -----------------------------------------------------------------------------
  energy-cutoff  :      600.00
  volume of cell :      650.36
      direct lattice vectors                 reciprocal lattice vectors
     8.124017418  0.012444361 -0.007877285     0.123026674  0.055561001  0.020599081
    -3.732413389  8.265364995 -0.002211025    -0.000147601  0.120930524  0.038819307
    -0.217360995 -3.107957675  9.681132744     0.000100070  0.000072827  0.103319324
  length of vectors
     8.124030768  9.069022720 10.170102159     0.136553687  0.127008473  0.103319399

VASP's OUTCAR for polymorph S3, relaxed in r2SCAN+rVV10
  FREE ENERGIE OF THE ION-ELECTRON SYSTEM (eV)
  ---------------------------------------------------
  free  energy   TOTEN  =      -650.04700647 eV
  energy  without entropy=     -650.04700647  energy(sigma->0) =     -650.04700647
  in kB      -3.63401    -3.80549    -3.63827     0.09514    -0.02953    -0.08035
  external pressure =       -3.69 kB  Pullay stress =        0.00 kB
 VOLUME and BASIS-vectors are now :
 -----------------------------------------------------------------------------
  energy-cutoff  :      600.00
  volume of cell :      647.92
      direct lattice vectors                 reciprocal lattice vectors
     8.102200733  0.007188469  0.006965434     0.123356027  0.055911545  0.020499556
    -3.742373587  8.260637471 -0.010764461    -0.000140603  0.121042675  0.038631365
    -0.208229230 -3.089466666  9.679389538    -0.000088925  0.000094377  0.103340511
  length of vectors
     8.102206916  9.068826130 10.162615092     0.136978254  0.127057984  0.103340592

VASP's OUTCAR for polymorph S7, relaxed in r2SCAN+D3(BJ)
  FREE ENERGIE OF THE ION-ELECTRON SYSTEM (eV)
  ---------------------------------------------------
  free  energy   TOTEN  =      -666.13993505 eV
  energy  without entropy=     -666.13993505  energy(sigma->0) =     -666.13993505
 Edisp (eV)   -4.69060
  in kB      -2.48483    -2.64294    -2.52162     0.04356    -0.02173    -0.06866
  external pressure =       -2.55 kB  Pullay stress =        0.00 kB
 VOLUME and BASIS-vectors are now :
 -----------------------------------------------------------------------------
  energy-cutoff  :      600.00
  volume of cell :      657.38
      direct lattice vectors                 reciprocal lattice vectors
     8.056171833  0.003862716 -0.001813033     0.124113878  0.039406805  0.019275978
    -2.743593250  8.640663798  0.000884103    -0.000044889  0.115712780  0.047065136
    -0.247035879 -3.840594683  9.442122866     0.000023836 -0.000003268  0.105907681
  length of vectors
     8.056172963  9.065780472 10.196316907     0.131638575  0.124918280  0.105907684

VASP's OUTCAR for polymorph S7, relaxed in r2SCAN+D4
  FREE ENERGIE OF THE ION-ELECTRON SYSTEM (eV)
  ---------------------------------------------------
  free  energy   TOTEN  =      -665.26777649 eV
  energy  without entropy=     -665.26777649  energy(sigma->0) =     -665.26777649
  Edisp (eV):   -3.79907
  in kB      -2.95738    -3.10267    -2.99559     0.05358    -0.02930    -0.05024
  external pressure =       -3.02 kB  Pullay stress =        0.00 kB
 VOLUME and BASIS-vectors are now :
 -----------------------------------------------------------------------------
  energy-cutoff  :      600.00
  volume of cell :      660.54
      direct lattice vectors                 reciprocal lattice vectors
     8.082791737  0.008714910 -0.010408837     0.123702243  0.039302560  0.019405415
    -2.747459986  8.646608666  0.001705953    -0.000064057  0.115622639  0.047063631
    -0.260243605 -3.846423681  9.449270576     0.000136276  0.000022419  0.105841154
  length of vectors
     8.082803137  9.072617082 10.205460121     0.131238357  0.124834227  0.105841244

VASP's OUTCAR for polymorph S7, relaxed in r2SCAN+rVV10
  FREE ENERGIE OF THE ION-ELECTRON SYSTEM (eV)
  ---------------------------------------------------
  free  energy   TOTEN  =      -650.00004505 eV
  energy  without entropy=     -650.00004505  energy(sigma->0) =     -650.00004505
  in kB      -2.56209    -2.74381    -2.53402     0.06154     0.00016    -0.03602
  external pressure =       -2.61 kB  Pullay stress =        0.00 kB
 VOLUME and BASIS-vectors are now :
 -----------------------------------------------------------------------------
  energy-cutoff  :      600.00
  volume of cell :      656.71
      direct lattice vectors                 reciprocal lattice vectors
     8.045976563 -0.011293802  0.023221028     0.124284175  0.039270921  0.019635586
    -2.732151320  8.647484187 -0.001603878     0.000026266  0.115657614  0.047150413
    -0.275401667 -3.848022531  9.439161038    -0.000305744 -0.000076957  0.105901325
  length of vectors
     8.046017997  9.068827717 10.197101773     0.131811675  0.124899342  0.105901795

VASP's OUTCAR for polymorph S6, relaxed in r2SCAN+D3(BJ)
  FREE ENERGIE OF THE ION-ELECTRON SYSTEM (eV)
  ---------------------------------------------------
  free  energy   TOTEN  =      -666.14491421 eV
  energy  without entropy=     -666.14491421  energy(sigma->0) =     -666.14491421
 Edisp (eV)   -4.68995
  in kB      -2.33505    -2.15185    -2.28077     0.04239    -0.05117     0.04636
  external pressure =       -2.26 kB  Pullay stress =        0.00 kB
 VOLUME and BASIS-vectors are now :
 -----------------------------------------------------------------------------
  energy-cutoff  :      600.00
  volume of cell :      657.46
      direct lattice vectors                 reciprocal lattice vectors
     8.491649765 -0.009608752  0.003898310     0.117708968 -0.055329511 -0.019234162
     3.856617800  8.205096221 -0.001323701     0.000137202  0.121811209  0.001379918
     1.490197004 -0.108525932  9.431876273    -0.000048631  0.000039964  0.106031587
  length of vectors
     8.491656097  9.066261997  9.549489778     0.131478930  0.121819102  0.106031605

VASP's OUTCAR for polymorph S6, relaxed in r2SCAN+D4
  FREE ENERGIE OF THE ION-ELECTRON SYSTEM (eV)
  ---------------------------------------------------
  free  energy   TOTEN  =      -665.27220504 eV
  energy  without entropy=     -665.27220504  energy(sigma->0) =     -665.27220504
  Edisp (eV):   -3.80250
  in kB      -2.86750    -2.94377    -2.82274     0.00132     0.02995     0.00358
  external pressure =       -2.88 kB  Pullay stress =        0.00 kB
 VOLUME and BASIS-vectors are now :
 -----------------------------------------------------------------------------
  energy-cutoff  :      600.00
  volume of cell :      659.90
      direct lattice vectors                 reciprocal lattice vectors
     8.508351204 -0.014601587  0.008670269     0.117456507 -0.055207985 -0.019299934
     3.859388562  8.211353503 -0.001138807     0.000207395  0.121685321  0.001408204
     1.498488107 -0.111790976  9.439355133    -0.000107862  0.000065390  0.105957338
  length of vectors
     8.508368151  9.073103534  9.558210562     0.131211433  0.121693646  0.105957413

VASP's OUTCAR for polymorph S6, relaxed in r2SCAN+rVV10
  FREE ENERGIE OF THE ION-ELECTRON SYSTEM (eV)
  ---------------------------------------------------
  free  energy   TOTEN  =      -650.00720913 eV
  energy  without entropy=     -650.00720913  energy(sigma->0) =     -650.00720913
  in kB      -2.45285    -2.47633    -2.38057     0.04716     0.02813     0.00752
  external pressure =       -2.44 kB  Pullay stress =        0.00 kB
 VOLUME and BASIS-vectors are now :
 -----------------------------------------------------------------------------
  energy-cutoff  :      600.00
  volume of cell :      656.02
      direct lattice vectors                 reciprocal lattice vectors
     8.477626070 -0.000000000  0.000000000     0.117957550 -0.055480307 -0.019161172
     3.859534288  8.205816282  0.000000000     0.000000000  0.121864780  0.001334132
     1.483290146 -0.103238016  9.430161762    -0.000000000 -0.000000000  0.106042720
  length of vectors
     8.477626070  9.068154486  9.546662171     0.131754311  0.121872083  0.106042720

VASP's OUTCAR for polymorph S29, relaxed in r2SCAN+D3(BJ)
  FREE ENERGIE OF THE ION-ELECTRON SYSTEM (eV)
  ---------------------------------------------------
  free  energy   TOTEN  =      -666.14989154 eV
  energy  without entropy=     -666.14989154  energy(sigma->0) =     -666.14989154
 Edisp (eV)   -4.94015
  in kB      -2.13138    -2.19866    -2.19952    -0.06075     0.03989    -0.10552
  external pressure =       -2.18 kB  Pullay stress =        0.00 kB
 VOLUME and BASIS-vectors are now :
 -----------------------------------------------------------------------------
  energy-cutoff  :      600.00
  volume of cell :      625.08
      direct lattice vectors                 reciprocal lattice vectors
     8.130724604 -0.003782788 -0.002325800     0.122971251 -0.049275925  0.013661091
     3.384794669  8.447055050  0.000294150     0.000043230  0.118368573 -0.041392412
     0.264160205  3.182049603  9.099882656     0.000031428 -0.000016420  0.109896357
  length of vectors
     8.130725817  9.099976596  9.643810691     0.133179092  0.125397180  0.109896362

VASP's OUTCAR for polymorph S29, relaxed in r2SCAN+D4
  FREE ENERGIE OF THE ION-ELECTRON SYSTEM (eV)
  ---------------------------------------------------
  free  energy   TOTEN  =      -665.21373495 eV
  energy  without entropy=     -665.21373495  energy(sigma->0) =     -665.21373495
  Edisp (eV):   -3.97485
  in kB      -2.80977    -3.26698    -2.94377    -0.16198     0.03797    -0.10705
  external pressure =       -3.01 kB  Pullay stress =        0.00 kB
 VOLUME and BASIS-vectors are now :
 -----------------------------------------------------------------------------
  energy-cutoff  :      600.00
  volume of cell :      628.38
      direct lattice vectors                 reciprocal lattice vectors
     8.168363348 -0.002250444 -0.012010367     0.122430211 -0.049283869  0.013767716
     3.402075984  8.448810913 -0.009209040    -0.000028117  0.118326163 -0.041294073
     0.255155294  3.176635419  9.102320934     0.000161516  0.000054684  0.109838478
  length of vectors
     8.168372487  9.108052022  9.644084363     0.132693656  0.125324707  0.109838610

VASP's OUTCAR for polymorph S29, relaxed in r2SCAN+rVV10
  FREE ENERGIE OF THE ION-ELECTRON SYSTEM (eV)
  ---------------------------------------------------
  free  energy   TOTEN  =      -650.04278986 eV
  energy  without entropy=     -650.04278986  energy(sigma->0) =     -650.04278986
  in kB      -2.39719    -2.68534    -2.43281    -0.07920    -0.02449     0.00597
  external pressure =       -2.51 kB  Pullay stress =        0.00 kB
 VOLUME and BASIS-vectors are now :
 -----------------------------------------------------------------------------
  energy-cutoff  :      600.00
  volume of cell :      624.34
      direct lattice vectors                 reciprocal lattice vectors
     8.122127991  0.001058567 -0.002051280     0.123130300 -0.049309910  0.013580240
     3.384045561  8.450483019  0.001031564    -0.000025871  0.118351840 -0.041359945
     0.269846483  3.179348682  9.097564968     0.000027766 -0.000024538  0.109927275
  length of vectors
     8.122128319  9.102880241  9.640890182     0.133330270  0.125370665  0.109927281

VASP's OUTCAR for polymorph S10, relaxed in r2SCAN+D3(BJ)
  FREE ENERGIE OF THE ION-ELECTRON SYSTEM (eV)
  ---------------------------------------------------
  free  energy   TOTEN  =      -666.14428699 eV
  energy  without entropy=     -666.14428699  energy(sigma->0) =     -666.14428699
 Edisp (eV)   -4.70011
  in kB      -2.65917    -2.67974    -2.65041     0.00156    -0.02615     0.02630
  external pressure =       -2.66 kB  Pullay stress =        0.00 kB
 VOLUME and BASIS-vectors are now :
 -----------------------------------------------------------------------------
  energy-cutoff  :      600.00
  volume of cell :      655.95
      direct lattice vectors                 reciprocal lattice vectors
     8.405183491 -0.002486625  0.003614643     0.118966405 -0.053992466 -0.019011845
     3.748233742  8.258224593  0.001682164     0.000034729  0.121075123  0.002536069
     1.420086230 -0.198337646  9.449440246    -0.000045514 -0.000000900  0.105833195
  length of vectors
     8.405184636  9.069042532  9.557609727     0.132021370  0.121101686  0.105833205

VASP's OUTCAR for polymorph S10, relaxed in r2SCAN+D4
  FREE ENERGIE OF THE ION-ELECTRON SYSTEM (eV)
  ---------------------------------------------------
  free  energy   TOTEN  =      -665.26775257 eV
  energy  without entropy=     -665.26775257  energy(sigma->0) =     -665.26775257
  Edisp (eV):   -3.80043
  in kB      -3.04237    -2.74123    -2.93476     0.03570    -0.00838    -0.01167
  external pressure =       -2.91 kB  Pullay stress =        0.00 kB
 VOLUME and BASIS-vectors are now :
 -----------------------------------------------------------------------------
  energy-cutoff  :      600.00
  volume of cell :      660.12
      direct lattice vectors                 reciprocal lattice vectors
     8.438747055 -0.023083931  0.015568424     0.118389839 -0.053611159 -0.019235119
     3.742951259  8.266392717 -0.002261190     0.000325587  0.120825058  0.002670418
     1.439669766 -0.212831396  9.454187063    -0.000194877  0.000117181  0.105805554
  length of vectors
     8.438792989  9.074300953  9.565542287     0.131378461  0.120855004  0.105805798

VASP's OUTCAR for polymorph S10, relaxed in r2SCAN+rVV10
  FREE ENERGIE OF THE ION-ELECTRON SYSTEM (eV)
  ---------------------------------------------------
  free  energy   TOTEN  =      -650.00745630 eV
  energy  without entropy=     -650.00745630  energy(sigma->0) =     -650.00745630
  in kB      -3.39996    -3.69388    -3.21146    -0.02223     0.01015     0.09647
  external pressure =       -3.44 kB  Pullay stress =        0.00 kB
 VOLUME and BASIS-vectors are now :
 -----------------------------------------------------------------------------
  energy-cutoff  :      600.00
  volume of cell :      655.83
      direct lattice vectors                 reciprocal lattice vectors
     8.400746346  0.024160551 -0.013044846     0.119161459 -0.053636313 -0.019217526
     3.724950895  8.273832272  0.004824907    -0.000343861  0.121016215  0.002693286
     1.430490329 -0.206147141  9.445351256     0.000164748 -0.000135894  0.105844271
  length of vectors
     8.400791217  9.073675271  9.555284380     0.132081872  0.121046670  0.105844486

VASP's OUTCAR for polymorph S11, relaxed in r2SCAN+D3(BJ)
  FREE ENERGIE OF THE ION-ELECTRON SYSTEM (eV)
  ---------------------------------------------------
  free  energy   TOTEN  =      -666.14180319 eV
  energy  without entropy=     -666.14180319  energy(sigma->0) =     -666.14180319
 Edisp (eV)   -4.69552
  in kB      -2.95865    -2.95553    -2.97494    -0.01505     0.02891     0.05158
  external pressure =       -2.96 kB  Pullay stress =        0.00 kB
 VOLUME and BASIS-vectors are now :
 -----------------------------------------------------------------------------
  energy-cutoff  :      600.00
  volume of cell :      656.55
      direct lattice vectors                 reciprocal lattice vectors
     7.679217982  0.000507453 -0.000675781     0.130220709 -0.011990446 -0.019051511
     0.831534893  9.029852419  0.000582713    -0.000010980  0.110747478 -0.041613112
     1.712855202  3.557916911  9.468446232     0.000009295 -0.000007671  0.105615151
  length of vectors
     7.679218029  9.068058520 10.258855673     0.132152048  0.118307460  0.105615151

VASP's OUTCAR for polymorph S11, relaxed in r2SCAN+D4
  FREE ENERGIE OF THE ION-ELECTRON SYSTEM (eV)
  ---------------------------------------------------
  free  energy   TOTEN  =      -665.26781834 eV
  energy  without entropy=     -665.26781834  energy(sigma->0) =     -665.26781834
  Edisp (eV):   -3.80354
  in kB      -2.55894    -2.70815    -2.62553     0.00480     0.03158     0.05381
  external pressure =       -2.63 kB  Pullay stress =        0.00 kB
 VOLUME and BASIS-vectors are now :
 -----------------------------------------------------------------------------
  energy-cutoff  :      600.00
  volume of cell :      659.47
      direct lattice vectors                 reciprocal lattice vectors
     7.704404727 -0.002450323  0.008140119     0.129812364 -0.011936362 -0.019193531
     0.830781598  9.035620084 -0.000349566     0.000079116  0.110664208 -0.041569544
     1.727970608  3.557678376  9.474349125    -0.000111529  0.000014338  0.105563104
  length of vectors
     7.704409417  9.073732886 10.266754560     0.131765391  0.118214213  0.105563164

VASP's OUTCAR for polymorph S11, relaxed in r2SCAN+rVV10
  FREE ENERGIE OF THE ION-ELECTRON SYSTEM (eV)
  ---------------------------------------------------
  free  energy   TOTEN  =      -650.00578708 eV
  energy  without entropy=     -650.00578708  energy(sigma->0) =     -650.00578708
  in kB      -2.48729    -2.00811    -2.18861     0.04446     0.04497    -0.16078
  external pressure =       -2.23 kB  Pullay stress =        0.00 kB
 VOLUME and BASIS-vectors are now :
 -----------------------------------------------------------------------------
  energy-cutoff  :      600.00
  volume of cell :      656.02
      direct lattice vectors                 reciprocal lattice vectors
     7.677599586 -0.000000000  0.000000000     0.130249043 -0.011983406 -0.019074828
     0.830763156  9.029662019 -0.000000000     0.000000000  0.110746116 -0.041629061
     1.713091824  3.557062791  9.462881892    -0.000000000  0.000000000  0.105676052
  length of vectors
     7.677599586  9.067798167 10.253463464     0.132182693  0.118311796  0.105676052

VASP's OUTCAR for polymorph S15, relaxed in r2SCAN+D3(BJ)
  FREE ENERGIE OF THE ION-ELECTRON SYSTEM (eV)
  ---------------------------------------------------
  free  energy   TOTEN  =      -666.12014955 eV
  energy  without entropy=     -666.12014955  energy(sigma->0) =     -666.12014955
 Edisp (eV)   -4.69080
  in kB      -2.40372    -2.48650    -2.44788     0.03635    -0.03467    -0.07593
  external pressure =       -2.45 kB  Pullay stress =        0.00 kB
 VOLUME and BASIS-vectors are now :
 -----------------------------------------------------------------------------
  energy-cutoff  :      600.00
  volume of cell :      657.50
      direct lattice vectors                 reciprocal lattice vectors
     7.737000463  0.004483758 -0.000571380     0.129244864  0.009652344  0.018989467
    -0.674817312  9.040370225 -0.002321894    -0.000061853  0.110618158  0.030508250
    -1.187511908 -2.593314725  9.400547239     0.000007840  0.000027909  0.106385475
  length of vectors
     7.737001783  9.065521364  9.823734229     0.130988558  0.114748133  0.106385479

VASP's OUTCAR for polymorph S15, relaxed in r2SCAN+D4
  FREE ENERGIE OF THE ION-ELECTRON SYSTEM (eV)
  ---------------------------------------------------
  free  energy   TOTEN  =      -665.24778352 eV
  energy  without entropy=     -665.24778352  energy(sigma->0) =     -665.24778352
  Edisp (eV):   -3.79828
  in kB      -3.09038    -3.12763    -3.21040     0.00777    -0.01999    -0.10477
  external pressure =       -3.14 kB  Pullay stress =        0.00 kB
 VOLUME and BASIS-vectors are now :
 -----------------------------------------------------------------------------
  energy-cutoff  :      600.00
  volume of cell :      660.76
      direct lattice vectors                 reciprocal lattice vectors
     7.763724653  0.008452088 -0.009478482     0.128817075  0.009583363  0.019127214
    -0.672522186  9.047362883 -0.003755162    -0.000083082  0.110535935  0.030514378
    -1.203773781 -2.598330029  9.408968693     0.000129736  0.000053770  0.106313021
  length of vectors
     7.763735039  9.072324692  9.835094414     0.130581507  0.114670515  0.106313113

VASP's OUTCAR for polymorph S15, relaxed in r2SCAN+rVV10
  FREE ENERGIE OF THE ION-ELECTRON SYSTEM (eV)
  ---------------------------------------------------
  free  energy   TOTEN  =      -649.97876165 eV
  energy  without entropy=     -649.97876165  energy(sigma->0) =     -649.97876165
  in kB      -3.40971    -3.49578    -3.33023    -0.03332     0.04937     0.01663
  external pressure =       -3.41 kB  Pullay stress =        0.00 kB
 VOLUME and BASIS-vectors are now :
 -----------------------------------------------------------------------------
  energy-cutoff  :      600.00
  volume of cell :      656.96
      direct lattice vectors                 reciprocal lattice vectors
     7.727181338 -0.008818693 -0.006161970     0.129439259  0.009559811  0.018876831
    -0.668875925  9.043865925  0.006418027     0.000150537  0.110561640  0.030545200
    -1.179277326 -2.595594510  9.400845693     0.000084741 -0.000069215  0.106364928
  length of vectors
     7.727188827  9.068569185  9.823629962     0.131157335  0.114703567  0.106364985

VASP's OUTCAR for polymorph S16, relaxed in r2SCAN+D3(BJ)
  FREE ENERGIE OF THE ION-ELECTRON SYSTEM (eV)
  ---------------------------------------------------
  free  energy   TOTEN  =      -666.11605976 eV
  energy  without entropy=     -666.11605976  energy(sigma->0) =     -666.11605976
 Edisp (eV)   -4.68982
  in kB      -2.81366    -2.78022    -2.81480     0.04539     0.03285     0.04544
  external pressure =       -2.80 kB  Pullay stress =        0.00 kB
 VOLUME and BASIS-vectors are now :
 -----------------------------------------------------------------------------
  energy-cutoff  :      600.00
  volume of cell :      657.56
      direct lattice vectors                 reciprocal lattice vectors
     7.707493157  0.000224897 -0.000251630     0.129743527 -0.009455971 -0.018995066
     0.659032362  9.041373781  0.000537778    -0.000004551  0.110605404 -0.040531314
     1.633530878  3.457967001  9.436220080     0.000003460 -0.000006556  0.105976441
  length of vectors
     7.707493164  9.065360655 10.181758606     0.131467147  0.117797889  0.105976441

VASP's OUTCAR for polymorph S16, relaxed in r2SCAN+D4
  FREE ENERGIE OF THE ION-ELECTRON SYSTEM (eV)
  ---------------------------------------------------
  free  energy   TOTEN  =      -665.24258185 eV
  energy  without entropy=     -665.24258185  energy(sigma->0) =     -665.24258185
  Edisp (eV):   -3.79559
  in kB      -3.42220    -3.36662    -3.41885     0.01564     0.00336     0.04450
  external pressure =       -3.40 kB  Pullay stress =        0.00 kB
 VOLUME and BASIS-vectors are now :
 -----------------------------------------------------------------------------
  energy-cutoff  :      600.00
  volume of cell :      660.91
      direct lattice vectors                 reciprocal lattice vectors
     7.737426186 -0.003387703  0.007405451     0.129256129 -0.009392220 -0.019118147
     0.657349678  9.048375321 -0.000934146     0.000087136  0.110506568 -0.040489352
     1.647630361  3.457778671  9.440774025    -0.000101381  0.000018302  0.105934508
  length of vectors
     7.737430471  9.072221637 10.188185968     0.130999482  0.117690682  0.105934559

VASP's OUTCAR for polymorph S16, relaxed in r2SCAN+rVV10
  FREE ENERGIE OF THE ION-ELECTRON SYSTEM (eV)
  ---------------------------------------------------
  free  energy   TOTEN  =      -649.97526880 eV
  energy  without entropy=     -649.97526880  energy(sigma->0) =     -649.97526880
  in kB      -2.92170    -2.99685    -2.90111    -0.04579    -0.01569    -0.00726
  external pressure =       -2.94 kB  Pullay stress =        0.00 kB
 VOLUME and BASIS-vectors are now :
 -----------------------------------------------------------------------------
  energy-cutoff  :      600.00
  volume of cell :      657.21
      direct lattice vectors                 reciprocal lattice vectors
     7.703534532 -0.003515892  0.003434837     0.129814647 -0.009516159 -0.018944554
     0.662559267  9.043438683 -0.002581151     0.000068550  0.110560805 -0.040571483
     1.630272766  3.460503475  9.432926164    -0.000047251  0.000033718  0.106007440
  length of vectors
     7.703536100  9.067677468 10.179045614     0.131534391  0.117769867  0.106007455
